# The study of a defect for F1-1: K3RbV8Ag3AuO24

Its self-consistent runs, the preliminary ones and those for corrections included. Energies and band edges depend on the cutoff and k-points, and different programs and functionals share no zero. A gap that is reported also takes in k-points off these meshes
| Program | Functional | Cutoff (eV) | Cell | Å³/atom | k-points | Energy (eV) | Band edges on its mesh (eV) | Pressure (GPa) | Largest force (eV/Å) |
| --- | --- | --- | --- | --- | --- | --- | --- | --- | --- |
| Our DFT code | r2scan+rvv10 | 500 | Rb1K3Ag3Au1V8O24 | 14.846 | 7 | −80862.48851 | 5.9804 7.9840 | −0.091 | 0.0829 |
| Our DFT code | r2scan+rvv10 | 500 | Rb1K3Ag3Au1V8O24 | 14.834 | 7 | −80862.48942 | 5.9880 7.9935 | −0.000 | 0.0032 |
| Our DFT code | r2scan+rvv10 | 500 | Rb1K3Ag3Au1V8O24 | 14.834 | 23 | −80862.48934 | 5.9899 7.9935 | 0.000 | 0.0032 |
| Our DFT code | r2scan (the frozen core as stored) | 500 | Rb1K3Ag3Au1V8O24 | 14.834 | 7 | −80888.05002 | 5.9966 8.0091 | 1.025 | 0.0643 |
| Our DFT code | r2scan (the frozen core as stored) | 500 | Rb1K3Ag3Au1V8O24 | 14.834 | 23 | −80888.04994 | 5.9987 8.0092 | 1.025 | 0.0643 |
| Our DFT code | r2scan (the frozen core as stored) | 500 | Rb1K3Ag3Au1V8O24 | 14.834 | 23 | −80888.04994 | 5.9987 8.0091 |  |  |
| Our DFT code | r2scan (the frozen core as stored) | 500 | Rb1K3Ag3Au1V8O24 | 14.834 | 23 | −80888.04994 | 5.9987 8.0092 |  |  |
| Our DFT code | hse06 (the frozen core as stored) | 500 | Rb1K3Ag3Au1V8O24 | 14.834 | 4 | −80740.96013 | 5.2903 8.4757 |  |  |
| Our DFT code | r2scan (the frozen core as stored) | 500 | Rb1K3Ag3Au1V8O24 | 14.834 | 12 | −80888.05011 | 5.9991 8.0091 | 1.025 | 0.0643 |
| VASP | r2scan | 420 | Rb1K3Ag3Au1V8O24 | 14.834 | 12 | −488.38260 |  | 1.130 | 0.7881 |
| VASP | r2scan+rvv10 | 420 | Rb1K3Ag3Au1V8O24 | 14.834 | 12 | −478.66922 |  | 0.123 | 0.8407 |
| Our DFT code | r2scan | 500 | Rb1K3Ag3Au1V8O24 | 14.834 | 7 | −80888.03906 | 5.9993 8.0128 | 1.059 | 0.0584 |
| Our DFT code | r2scan | 500 | Rb1K3Ag3Au1V8O24 | 14.834 | 23 | −80888.03898 | 6.0014 8.0128 | 1.060 | 0.0584 |
| Our DFT code | r2scan | 500 | Rb1K3Ag3Au1V8O24 | 14.834 | 7 | −80888.03906 | 5.9993 8.0128 |  |  |
| Our DFT code | r2scan | 500 | Rb1K3Ag3Au1V8O24 | 14.834 | 12 | −80888.03904 | 5.9993 8.0128 |  |  |
| VASP | r2scan+rvv10 | 420 | Ag1 | 17.278 | 104 | −21.03347 |  | −1.804 | 0.0000 |
| VASP | r2scan+rvv10 | 420 | Au1 | 17.537 | 104 | −50.38272 |  | −1.647 | 0.0000 |
| VASP | r2scan+rvv10 | 420 | K1 | 76.265 | 35 | −5.71510 |  | −0.081 | 0.0000 |
| VASP | r2scan+rvv10 | 420 | Rb1 | 94.471 | 35 | −13.64191 |  | −0.075 | 0.0000 |
| VASP | r2scan+rvv10 | 420 | V1 | 13.261 | 145 | −13.81436 |  | −1.153 | 0.0000 |
| Our DFT code | r2scan+rvv10 (spin) | 500 | Ag2Au2O4 | 14.526 | 30 | −43789.80248 | 11.2861 12.1525 | −2.358 | 0.0327 |
| Our DFT code | r2scan+rvv10 | 500 | Ag2Au2O4 | 14.068 | 30 | −43789.82885 | 11.9383 12.7687 | 0.106 | 0.0279 |
| Our DFT code | r2scan+rvv10 | 500 | Ag2Au2O4 | 14.068 | 118 | −43789.82904 | 11.9383 12.7709 | 0.106 | 0.0271 |
| Our DFT code | r2scan+rvv10 | 500 | Ag2Au2O4 | 14.068 | 100 | −43789.82902 | 11.9383 12.7354 | 0.106 | 0.0271 |
| Our DFT code | r2scan+rvv10 (spin) | 500 | V4Ag4O12 | 12.446 | 20 | −48899.35588 | 8.8614 10.4519 | −3.221 | 0.6093 |
| Our DFT code | r2scan+rvv10 | 500 | V4Ag4O12 | 12.216 | 9 | −48899.41222 | 9.1290 10.8577 | −0.006 | 0.0110 |
| Our DFT code | r2scan+rvv10 | 500 | V4Ag4O12 | 12.216 | 60 | −48899.41243 | 9.1363 10.8113 | −0.006 | 0.0110 |
| Our DFT code | r2scan+rvv10 (spin) | 500 | K3V5O14 | 14.844 | 11 | −27182.16911 | 3.5208 5.9619 | −2.906 | 0.8725 |
| Our DFT code | r2scan+rvv10 | 500 | K3V5O14 | 14.339 | 8 | −27182.25149 | 3.9265 6.3744 | −0.008 | 0.0256 |
| Our DFT code | r2scan+rvv10 | 500 | K3V5O14 | 14.339 | 31 | −27182.25141 | 3.9119 6.3744 | −0.007 | 0.0256 |
| Our DFT code | r2scan+rvv10 (spin) | 500 | Rb3V5O14 | 15.825 | 11 | −32386.58844 | 3.5078 5.9239 | −2.803 | 0.8711 |
| Our DFT code | r2scan+rvv10 | 500 | Rb3V5O14 | 15.208 | 8 | −32386.67887 | 3.9517 6.3800 | −0.008 | 0.0082 |
| Our DFT code | r2scan+rvv10 | 500 | Rb3V5O14 | 15.208 | 26 | −32386.67882 | 3.9343 6.3800 | −0.008 | 0.0082 |
| Our DFT code | r2scan+rvv10 (spin) | 500 | K2V4Ag2O12 | 14.978 | 14 | −36785.31048 | 5.5932 7.7176 | −2.520 | 0.5556 |
| Our DFT code | r2scan+rvv10 | 500 | K2V4Ag2O12 | 14.666 | 10 | −36785.37112 | 5.8480 8.0271 | −0.005 | 0.0295 |
| Our DFT code | r2scan+rvv10 | 500 | K2V4Ag2O12 | 14.666 | 47 | −36785.37115 | 5.8480 8.0222 | −0.005 | 0.0295 |

Its other runs
| Program | Run | Functional | Cutoff or basis | Atoms | k-mesh | Charge | Energy (eV) | Levels round the gap (eV) |
| --- | --- | --- | --- | --- | --- | --- | --- | --- |
| VASP | supercell | pbesol | 300 eV | 80 | one point |  | −595.36346 | 0.893 0.936 2.550 2.579 |
| VASP | supercell | pbesol | 300 eV | 79 | one point | +2 | −590.26322 | 0.876 1.017 1.864 2.066 |
| VASP | supercell | pbesol | 300 eV | 79 | one point | +2 | −590.55519 | 0.904 0.984 1.852 2.047 |
| VASP | supercell | pbesol | 300 eV | 79 | one point | +2 | −590.58041 | 0.891 1.007 1.797 2.026 |
| VASP | supercell | pbesol | 300 eV | 79 | one point |  | −585.17418 | 0.860 1.127 2.500 2.520 |
| VASP | supercell | pbesol | 300 eV | 79 | one point |  | −585.17168 | 0.860 1.136 2.502 2.523 |
| VASP | supercell | pbesol | 300 eV | 79 | one point |  | −586.44344 | 1.007 2.385 2.503 2.562 |
| VASP | supercell | pbesol | 300 eV | 79 | one point | +2 | −590.63670 | 0.865 0.999 1.755 1.989 |
| VASP | supercell | pbesol | 300 eV | 79 | one point | +1 | −588.84427 | 0.991 1.840 2.213 2.394; 0.859 0.994 2.360 2.398 |
| VASP | supercell | pbesol | 300 eV | 79 | one point | +1 | −588.83854 | 0.990 1.851 2.216 2.400; 0.858 0.993 2.363 2.403 |
| VASP | supercell | r2scan+rvv10 | 420 eV | 80 | one point |  | −957.51840 | 0.453 0.489 2.396 2.412 |
| VASP | supercell | r2scan+rvv10 | 420 eV | 79 | one point | +2 | −951.18260 | 0.443 0.579 1.495 1.736 |
| VASP | supercell | r2scan+rvv10 | 420 eV | 79 | one point |  | −947.54596 | 0.561 2.129 2.365 2.390 |
| VASP | supercell | r2scan+rvv10 | 420 eV | 79 | one point | +1 | −949.83322 | 0.559 1.262 1.992 2.065; 0.420 0.561 2.221 2.281 |
| VASP | supercell | pbesol | 300 eV | 80 | one point |  | −595.35642 | 0.905 0.941 2.548 2.575 |
| VASP | supercell | r2scan+rvv10 | 420 eV | 79 | one point | +1 | −949.57067 | 0.511 1.758 2.203 2.317; 0.488 0.514 2.360 2.402 |
